# Inelastic neutron scattering: Mn3VSb3O13, polymorph F1

The nominal charges in Mn3VSb3O13 are Mn +2, V +5, Sb +5 and O -2.

Inelastic neutron scattering of polymorph F1: peaks of a powder's coherent one-phonon spectrum at 20 K, from the learned potential's phonons, averaged over Q from 2 to 10 1/Å
Polymorph F1's values are those of ordering F1-1 (P-1, 40 atoms) alone. It stands for 98% of the weight at 300 K, which is its own and that of any other orderings that weren't calculated and are assigned to it. It is periodic, so disorder among the sites isn't included.
A peak is a bin, 1.31 meV wide, that stands over three combined standard errors above the dip between it and any higher one. The search starts after the first bin that lies wholly above 0.1 THz, and at most the ten highest are listed.
| Energy (meV) | THz | S (fm² per meV and atom) | Standard error of S over ten batches of directions |
| --- | --- | --- | --- |
| 11.1 | 2.70 | 0.0444 | ±0.0009 |
| 20.3 | 4.91 | 0.0410 | ±0.0006 |
| 25.6 | 6.18 | 0.0481 | ±0.0010 |
| 33.4 | 8.09 | 0.0461 | ±0.0012 |
| 37.4 | 9.04 | 0.0456 | ±0.0003 |
| 41.3 | 9.99 | 0.0388 | ±0.0009 |
| 43.9 | 10.62 | 0.0335 | ±0.0007 |
| 53.1 | 12.84 | 0.0344 | ±0.0008 |
| 64.9 | 15.70 | 0.0282 | ±0.0005 |
| 67.5 | 16.33 | 0.0314 | ±0.0008 |

Limits and warnings
The bars cover the sampling alone. Incoherent scattering, absorption, scattering by several phonons and the modes' widths are left out, as is which Q and E an instrument can reach.
No separate long-range electric term is added to the phonons, so the splitting of longitudinal from transverse optical modes is missing at Γ and rough near it.
The potential has no spins, and magnetic scattering is left out.

Wall time and hardware
The phonons, the pair distributions and the neutron spectra together, in the learned potential, for F1 (40 atoms in the cell): 75 s on one H100 and 20 CPU cores, both shared with up to five other calculations.
